# A search for the first reaction for S1: PoPtO3

Its self-consistent runs, the preliminary ones and those for corrections included. Energies and band edges depend on the cutoff and k-points, and different programs and functionals share no zero. More runs aren't shown, and the results use them
| Program | Functional | Cutoff (eV) | Cell | Å³/atom | k-points | Energy (eV) | Pressure (GPa) | Largest force (eV/Å) |
| --- | --- | --- | --- | --- | --- | --- | --- | --- |
| VASP | r2scan+rvv10 (spin) | 500 | Pt6O8 | 12.548 | 6 | −360.60448 |  | 0.0000 |
| VASP | r2scan+rvv10 (spin) | 600 | Pt6O8 | 12.405 | 8 | −360.89674 | 0.152 | 0.0000 |
| VASP | r2scan+rvv10 (spin) | 600 | Pt6O8 | 12.405 | 8 | −360.89674 | 0.155 | 0.0000 |
| VASP | r2scan+rvv10 (spin) | 500 | Pt6O8 | 12.405 | 10 | −360.72692 |  | 0.0000 |
| VASP | r2scan+rvv10 | 500 | Pt6O8 | 12.405 | 10 | −360.72693 |  | 0.0000 |
| VASP | r2scan+rvv10 (spin) | 500 | Pt6O8 | 12.405 | 19 | −360.72693 |  | 0.0001 |
| VASP | r2scan+rvv10 (spin) | 500 | Pt6O8 | 12.405 | 18 | −360.72683 |  | 0.0005 |
| VASP | r2scan+rvv10 | 600 | Pt6O8 | 12.405 | 19 | −360.83041 | 0.403 | 0.0000 |
| VASP | r2scan+rvv10 | 600 | O1H2 | 650.000 | 1 | −15.06426 | −0.002 | 0.0012 |
| VASP | r2scan+rvv10 (spin) | 500 | H24O12 | 7.553 | 6 | −189.25167 |  | 0.1471 |
| VASP | r2scan+rvv10 | 600 | H24O12 | 7.623 | 6 | −189.36404 | 0.038 | 0.0119 |
| VASP | r2scan+rvv10 | 600 | H24O12 | 7.623 | 16 | −189.36406 | −0.232 | 0.0119 |
| VASP | r2scan+rvv10 (spin) | 500 | H24O12 | 7.799 | 6 | −189.14530 |  | 0.1302 |
| VASP | r2scan+rvv10 | 600 | H24O12 | 7.701 | 6 | −189.29031 | 0.011 | 0.0062 |
| VASP | r2scan+rvv10 | 600 | H24O12 | 7.701 | 18 | −189.29003 | −0.193 | 0.0065 |
| VASP | r2scan+rvv10 (spin) | 500 | H8O4 | 6.227 | 12 | −63.04217 |  | 0.1829 |
| VASP | r2scan+rvv10 | 600 | H8O4 | 6.064 | 12 | −63.09340 | 0.126 | 0.0226 |
| VASP | r2scan+rvv10 | 600 | H8O4 | 6.064 | 40 | −63.09294 | −0.169 | 0.0225 |
| VASP | r2scan+rvv10 (spin) | 500 | H16Pt2O12 | 7.682 | 13 | −254.56206 |  | 0.3318 |
| VASP | r2scan+rvv10 | 600 | H16Pt2O12 | 7.237 | 10 | −254.76972 | 0.011 | 0.0279 |
| VASP | r2scan+rvv10 | 600 | H16Pt2O12 | 7.237 | 50 | −254.77024 | −0.159 | 0.0278 |
